# Optical properties: Ag4B2OF8, polymorph S2

The nominal charges in Ag4B2OF8 are Ag +1, B +3, O -2 and F -1.

Optical properties of Ag4B2OF8 in polymorph S2
Structure: S2 (P21), 60 atoms
Method: independent electrons in r²SCAN+rVV10, shifted by 1.21 eV to HSE06's gap
Left out: excitons, local fields (not in the ±; a field response has them), transitions that need a phonon, spin–orbit coupling in the spectrum, bands over 26 eV up


VASP, static dielectric tensor before the shift
     E(ev)        X           Y           Z          XY          YZ          ZX
    0.000000    2.821881    2.914349    2.715061    0.000000    0.000000    0.026069

VASP, HSE06's levels at the band edges (eV)
 k-point     1 :       0.0000    0.0000    0.0000
  band No.  band energies     occupation
    287       1.5429      2.00000
    288       1.5871      2.00000
    289       4.3217      0.00000
    290       5.4072      0.00000

Direct transitions in r²SCAN+rVV10, with oscillator strengths f along x, y, z
lowest: 1.529 eV at Γ, (Ag d 65% and O p 26%) → (Ag d 37%, Ag s 27% and F s 10%), f = 0.0000, 0.0000, 0.0000
lowest with f ≥ 0.05: 2.391 eV at (0, 0, 0.5), (Ag d 66%, O p 15% and F p 15%) → (Ag s 43%, F s 20% and F p 12%), f = 0.0000, 0.1523, 0.0000

First and highest prominent peaks of the mean ε₂ below 13 eV
7.06 eV: 1.51, Ag d → Ag s 24% and Ag d → F p 15%
8.62 eV: 1.77, Ag d → Ag s 16% and Ag d → F p 14%
10.06 eV: 1.79, Ag d → Ag p 16% and Ag d → F p 14%

Colour of daylight after 10 µm (CIELAB)
after the shift: L* 100, a* -1, b* 2
with no shift: L* 35, a* 58, b* 59

Values (± is the change between k-meshes, and at least the last digit; the spectrum's two meshes share their count along a₃)
Gap in r²SCAN+rVV10 (eV): 1.53
Gap in HSE06 (eV): 2.73 ± 0.01
Least direct gap after the shift (eV): 2.74 ± 0.01
Gap in HSE06 with r²SCAN's spin–orbit change (eV): 2.70 ± 0.01
Mean electronic permittivity after the shift: 2.59 ± 0.01
Most that the missing bands could add to it, by the sum rule: 1.07
Mean permittivity with no shift: 2.82
Mean index at 589 nm: 1.641 ± 0.003
Birefringence at 589 nm without local fields: 0.059 ± 0.001
Abbe number: 25 ± 1
Energy at which absorption first reaches 1 per µm (eV): 3.66 ± 0.07
Absorption 0.5 eV above the least direct gap (1/µm): 0.2 ± 0.1
Exciton's radius in the hydrogen model (Å): 2.6 (under the model's least radius, 8; binding: no value)
Ideal solar efficiency of a 500 nm film (%): 1.2 ± 0.1
Solar limit of a perfect absorber with the same gap (%): 8.2 ± 0.1



Wall time and hardware
Rough PBE steps, only to start the orbitals (for the spectrum), in VASP at 600 eV, 60 atoms of S2 (P21), 8 k-points, 342 bands: 731 s on 16 CPU cores (Intel(R) Xeon(R) Processor)
r²SCAN+rVV10, self-consistent (for the spectrum), in VASP at 600 eV, 60 atoms of S2 (P21), 8 k-points, 342 bands: 1006 s on 16 CPU cores (Intel(R) Xeon(R) Processor)
r²SCAN+rVV10, dielectric function at the held density (for the spectrum), in VASP at 600 eV, 60 atoms of S2 (P21), 8 k-points, 504 bands: 739 s on 16 CPU cores (Intel(R) Xeon(R) Processor)
r²SCAN+rVV10, dielectric function at the held density (for the spectrum), in VASP at 600 eV, 60 atoms of S2 (P21), 8 k-points, 512 bands: 781 s on 16 CPU cores (Intel(R) Xeon(R) Processor)
r²SCAN+rVV10, dipoles at single k-points at the held density (for the spectrum), in VASP at 600 eV, 60 atoms of S2 (P21), 2 k-points, 352 bands: 404 s on 16 CPU cores (Intel(R) Xeon(R) Processor)
Rough PBE steps, only to start the orbitals (for HSE06's gap), in VASP at 500 eV, 60 atoms of S2 (P21), 8 k-points, 342 bands: 1057 s on 16 CPU cores (Intel(R) Xeon(R) Processor)
r²SCAN, self-consistent (for HSE06's gap), in VASP at 500 eV, 60 atoms of S2 (P21), 8 k-points, 342 bands: 1317 s on 16 CPU cores (Intel(R) Xeon(R) Processor)
r²SCAN, continued with the band edges' points (for HSE06's gap), in VASP at 500 eV, 60 atoms of S2 (P21), 8 k-points, 342 bands: 1314 s on 16 CPU cores (Intel(R) Xeon(R) Processor)
HSE06, self-consistent from converged r²SCAN orbitals (for HSE06's gap), in VASP at 500 eV, 60 atoms of S2 (P21), 8 k-points, 304 bands: 15709 s on 16 CPU cores (Intel(R) Xeon(R) Processor)
Rough PBE steps, only to start the orbitals (for the error bar of HSE06's gap), in VASP at 500 eV, 60 atoms of S2 (P21), 4 k-points, 344 bands: 173 s on 16 CPU cores (Intel(R) Xeon(R) Processor)
r²SCAN, self-consistent (for the error bar of HSE06's gap), in VASP at 500 eV, 60 atoms of S2 (P21), 4 k-points, 344 bands: 193 s on 16 CPU cores (Intel(R) Xeon(R) Processor)
r²SCAN, continued with the band edges' points (for the error bar of HSE06's gap), in VASP at 500 eV, 60 atoms of S2 (P21), 5 k-points, 344 bands: 279 s on 16 CPU cores (Intel(R) Xeon(R) Processor)
HSE06, self-consistent from converged r²SCAN orbitals (for the error bar of HSE06's gap), in VASP at 500 eV, 60 atoms of S2 (P21), 5 k-points, 304 bands: 3422 s on 16 CPU cores (Intel(R) Xeon(R) Processor)
Rough PBE steps, only to start the orbitals (for the spin–orbit change), in VASP at 500 eV, 60 atoms of S2 (P21), 4 k-points, 344 bands: 193 s on 16 CPU cores (AMD EPYC)
r²SCAN, self-consistent (for the spin–orbit change), in VASP at 500 eV, 60 atoms of S2 (P21), 4 k-points, 344 bands: 238 s on 16 CPU cores (AMD EPYC)
r²SCAN, continued with the band edges' points (for the spin–orbit change), in VASP at 500 eV, 60 atoms of S2 (P21), 5 k-points, 344 bands: 339 s on 16 CPU cores (AMD EPYC)
Rough PBE steps, only to start the orbitals of spinors (for the spin–orbit change), in VASP at 500 eV, 60 atoms of S2 (P21), 4 k-points, 684 bands: 910 s on 16 CPU cores (AMD EPYC)
r²SCAN with spin–orbit coupling, self-consistent (for the spin–orbit change), in VASP at 500 eV, 60 atoms of S2 (P21), 4 k-points, 684 bands: 1436 s on 16 CPU cores (AMD EPYC)
r²SCAN with spin–orbit coupling, continued with the band edges' points (for the spin–orbit change), in VASP at 500 eV, 60 atoms of S2 (P21), 5 k-points, 684 bands: 1403 s on 16 CPU cores (AMD EPYC)
